# Phonons of S3 in DFT: RbCu2BO3

Calculated with VASP (r²SCAN+rVV10) and phonopy.

## The displacements

| Run | Atom | Displacement (Å) | Energy above the undisplaced cell (meV) | Restoring force over displacement (eV/Å²) | Electronic steps |
| --- | --- | --- | --- | --- | --- |
| 1 | B 1 | 0.0000 0.0000 0.0200 | 11.14 | 51.630 | 20 |
| 2 | B 1 | −0.0000 −0.0200 0.0000 | 9.63 | 43.452 | 24 |
| 3 | B 1 | 0.0181 −0.0086 0.0000 | 6.28 | 26.769 | 5 |
| 4 | O 13 | 0.0000 0.0000 0.0200 | 4.43 | 17.404 | 20 |
| 5 | O 13 | −0.0000 −0.0200 0.0000 | 9.17 | 41.336 | 21 |
| 6 | O 13 | 0.0181 −0.0086 0.0000 | 4.90 | 19.777 | 20 |
| 7 | O 19 | 0.0000 0.0000 0.0200 | 6.94 | 30.087 | 5 |
| 8 | O 19 | −0.0000 −0.0200 0.0000 | 8.02 | 35.461 | 19 |
| 9 | O 19 | 0.0181 −0.0086 0.0000 | 2.35 | 7.051 | 19 |
| 10 | O 22 | 0.0000 0.0000 0.0200 | 9.52 | 41.882 | 27 |
| 11 | O 22 | −0.0000 −0.0200 0.0000 | 4.42 | 17.481 | 24 |
| 12 | O 22 | 0.0181 −0.0086 0.0000 | 2.67 | 8.552 | 19 |
| 13 | Cu 49 | 0.0181 −0.0086 0.0000 | 1.65 | 3.071 | 16 |
| 14 | Cu 49 | 0.0000 0.0000 0.0200 | 6.57 | 28.156 | 17 |
| 15 | Cu 52 | 0.0181 −0.0086 0.0000 | 2.36 | 6.991 | 40 |
| 16 | Cu 52 | 0.0000 0.0000 0.0200 | 3.79 | 14.180 | 21 |
| 17 | Cu 61 | 0.0000 0.0000 0.0200 | 2.34 | 6.981 | 17 |
| 18 | Cu 61 | −0.0000 −0.0200 0.0000 | 6.37 | 27.053 | 17 |
| 19 | Cu 61 | 0.0181 −0.0086 0.0000 | 2.06 | 5.190 | 20 |
| 20 | Rb 73 | 0.0000 0.0000 0.0200 | 1.45 | 2.486 | 20 |
| 21 | Rb 73 | −0.0000 −0.0200 0.0000 | 1.43 | 2.253 | 20 |
| 22 | Rb 73 | 0.0181 −0.0086 0.0000 | 1.90 | 4.647 | 34 |
| 23 | B 1 | 0.0000 0.0000 −0.0200 | 10.64 | 47.805 | 19 |
| 24 | B 1 | 0.0000 0.0200 0.0000 | 9.57 | 43.062 | 19 |
| 25 | B 1 | −0.0181 0.0086 0.0000 | 6.23 | 26.256 | 17 |
| 26 | O 13 | 0.0000 0.0000 −0.0200 | 4.39 | 17.245 | 22 |
| 27 | O 13 | 0.0000 0.0200 0.0000 | 9.02 | 40.191 | 20 |
| 28 | O 13 | −0.0181 0.0086 0.0000 | 4.86 | 19.527 | 27 |
| 29 | O 19 | 0.0000 0.0000 −0.0200 | 6.73 | 28.835 | 19 |
| 30 | O 19 | 0.0000 0.0200 0.0000 | 7.88 | 34.646 | 18 |
| 31 | O 19 | −0.0181 0.0086 0.0000 | 2.39 | 7.125 | 17 |
| 32 | O 22 | 0.0000 0.0000 −0.0200 | 10.00 | 46.223 | 18 |
| 33 | O 22 | 0.0000 0.0200 0.0000 | 4.34 | 16.805 | 19 |
| 34 | O 22 | −0.0181 0.0086 0.0000 | 2.64 | 8.486 | 17 |
| 35 | Cu 49 | −0.0181 0.0086 0.0000 | 1.55 | 3.386 | 19 |
| 36 | Cu 52 | −0.0181 0.0086 0.0000 | 2.22 | 6.593 | 40 |
| 37 | Cu 61 | 0.0000 0.0000 −0.0200 | 2.32 | 6.880 | 24 |
| 38 | Cu 61 | 0.0000 0.0200 0.0000 | 6.30 | 26.826 | 17 |
| 39 | Cu 61 | −0.0181 0.0086 0.0000 | 1.96 | 5.300 | 23 |
| 40 | Rb 73 | 0.0000 0.0000 −0.0200 | 1.45 | 2.494 | 18 |
| 41 | Rb 73 | 0.0000 0.0200 0.0000 | 1.37 | 2.235 | 20 |
| 42 | Rb 73 | −0.0181 0.0086 0.0000 | 1.85 | 4.640 | 17 |
| 43 | Cu 49 | 0.0000 0.0000 −0.0200 | 6.57 | 28.146 | 28 |
| 44 | Cu 52 | 0.0000 0.0000 −0.0200 | 3.75 | 14.174 | 18 |

## The run that the report quotes

```
DAV:  14    -0.866753687157E+03    0.70665E-03   -0.47757E-04  8536   0.142E-01    0.101E+00
DAV:  15    -0.866753183286E+03    0.50387E-03   -0.82722E-04 11096   0.108E-01    0.513E-01
DAV:  16    -0.866752860403E+03    0.32288E-03   -0.46950E-04  9232   0.793E-02    0.348E-01
DAV:  17    -0.866752573540E+03    0.28686E-03   -0.90182E-04  9336   0.195E-01    0.336E-01
DAV:  18    -0.866752605331E+03   -0.31791E-04   -0.39130E-04 10192   0.675E-02    0.318E-01
DAV:  19    -0.866752600969E+03    0.43621E-05   -0.58801E-05  6376   0.654E-02    0.829E-02
DAV:  20    -0.866752602255E+03   -0.12865E-05   -0.20302E-05  6880   0.154E-02
   1 F= -.86675260E+03 E0= -.86675260E+03  d E =-.126586E-15
```

```
  FREE ENERGIE OF THE ION-ELECTRON SYSTEM (eV)
  ---------------------------------------------------
  free  energy   TOTEN  =      -866.75260226 eV

  energy  without entropy=     -866.75260226  energy(sigma->0) =     -866.75260226
 POSITION                                       TOTAL-FORCE (eV/Angst)
 -----------------------------------------------------------------------------------
      5.66873    -12.80233      2.56679         0.096917     -0.074847     -1.032635
      9.65410     -7.14008      2.54679         0.000071      0.001950     -0.001657
      1.68336     -7.14008      2.54679         0.000841     -0.000196     -0.001677
      5.66873     -9.84667      7.39633         0.002356     -0.002697      0.015837
      9.65410    -15.50892      7.39633         0.000642     -0.000481      0.002401
      1.68336     -4.18442      7.39633         0.000467     -0.000644      0.002446
      2.30201     -9.84667      7.51835        -0.000956      0.005186      0.005916
      6.28738     -4.18442      7.51835         0.001689     -0.006482      0.007455
     10.27275     -9.84667      7.51835        -0.000718      0.000830      0.001647
      2.30201     -1.47783      2.42477        -0.001418     -0.004353     -0.013757
      6.28738     -7.14008      2.42477        -0.000547      0.001892      0.004362
     10.27275    -12.80233      2.42477        -0.001111     -0.002093     -0.001819
      1.96468     -8.70899      6.84562         0.000112     -0.001166     -0.002724
      5.95006     -3.04674      6.84562        -0.002272      0.006976     -0.008969
      9.93543     -8.70899      6.84562        -0.000400      0.000255     -0.002139
      1.96468     -2.61551      3.09750         0.002064      0.000300      0.005850
      5.95006     -8.27776      3.09750        -0.001397      0.000155      0.005690
      9.93543    -13.94000      3.09750        -0.000164      0.001569      0.004377
      2.44048    -11.63005      3.18626         0.007421      0.001621      0.011150
      6.42585     -5.96780      3.18626         0.002845     -0.005234      0.000963
     10.41122    -11.63005      3.18626         0.001096      0.003588      0.001537
      2.46642     -9.88216      8.86311        -0.001769      0.000103     -0.006151
      6.45179     -4.21991      8.86311        -0.001479      0.000941     -0.008136
     10.43716     -9.88216      8.86311        -0.000618     -0.000069     -0.002661
      2.46642     -1.44234      1.08001        -0.007038      0.001357      0.007460
      6.45179     -7.10459      1.08001        -0.000610     -0.000860     -0.000426
     10.43716    -12.76684      1.08001         0.000575      0.001187      0.002462
      2.44048    -11.01895      6.75686         0.003075     -0.005108     -0.006891
      6.42585     -5.35670      6.75686         0.000246      0.000163     -0.000668
     10.41122    -11.01895      6.75686         0.000912     -0.002814     -0.001029
      5.53026    -11.01895      8.15783        -0.001185     -0.000106     -0.008997
      9.51564     -5.35670      8.15783        -0.001063     -0.001833     -0.001574
      1.54489     -5.35670      8.15783        -0.001249     -0.001632     -0.001061
      5.50432    -12.76684      3.89155        -0.063310      0.013179      0.582728
      9.48969     -7.10459      3.89155         0.001413     -0.001375     -0.000211
      1.51895     -7.10459      3.89155         0.000987     -0.000238     -0.000276
      5.53026    -11.63005      1.78530         0.018450     -0.107419      0.190930
      9.51564     -5.96780      1.78530        -0.000378      0.000435      0.000318
      1.54489     -5.96780      1.78530        -0.000795      0.002429      0.000144
      5.50432     -9.88216      6.05157         0.000769     -0.006924     -0.014731
      9.48969    -15.54441      6.05157        -0.000906      0.002266     -0.000034
      1.51895     -4.21991      6.05157         0.002719      0.000365     -0.000295
      6.00606    -13.94000      1.87406        -0.046660      0.166174      0.200785
      9.99143     -8.27776      1.87406         0.001241     -0.001858     -0.001379
      2.02069     -8.27776      1.87406        -0.000074     -0.000161     -0.000995
      6.00606     -8.70899      8.06906        -0.001201     -0.002517     -0.003864
      9.99143    -14.37124      8.06906         0.001425      0.001455      0.000192
      2.02069     -3.04674      8.06906        -0.000111      0.001805     -0.000077
      2.62458    -11.32450      4.97156        -0.009660      0.004546     -0.000125
      6.60995     -5.66225      4.97156        -0.004798      0.002925     -0.003325
     10.59532    -11.32450      4.97156        -0.004866      0.003190     -0.000805
      2.65517    -11.32450      0.00000        -0.002909     -0.005613      0.001661
      6.64054     -5.66225      0.00000        -0.004512     -0.004325      0.001096
     10.62591    -11.32450      0.00000        -0.004210     -0.004883      0.000638
      5.34616    -11.32450      0.00000         0.006507     -0.018195      0.025798
      9.33153     -5.66225      0.00000         0.004298     -0.003556      0.000673
      1.36079     -5.66225      0.00000         0.004279     -0.003523      0.000256
      5.31558    -11.32450      4.97156        -0.004135      0.038501      0.040978
      9.30095     -5.66225      4.97156         0.004284      0.004132     -0.001322
      1.33021     -5.66225      4.97156         0.004163      0.003977     -0.001062
      5.60585     -9.94063      2.48054        -0.000800     -0.008052     -0.017987
      9.59122    -15.60288      2.48054        -0.003235      0.001126     -0.000487
      1.62048     -4.27838      2.48054        -0.002917      0.000649     -0.000624
      5.60585    -12.70837      7.46258         0.000304      0.002749      0.003300
      9.59122     -7.04612      7.46258         0.000267      0.002376      0.000186
      1.62048     -7.04612      7.46258         0.000078      0.002377      0.000363
      2.36489     -1.38387      7.45210         0.002692     -0.003296      0.001031
      6.35026     -7.04612      7.45210         0.002935     -0.000868      0.000407
     10.33563    -12.70837      7.45210         0.002673     -0.002499      0.000319
      2.36489     -9.94063      2.49102         0.000551      0.000612     -0.001145
      6.35026     -4.27838      2.49102        -0.002627      0.010323     -0.004434
     10.33563     -9.94063      2.49102        -0.000260     -0.001261      0.000139
      3.96936     -7.87803      5.00141        -0.000730      0.003098     -0.001763
      7.95473    -13.54028      5.00141         0.011654     -0.005663      0.003706
     11.94010     -7.87803      5.00141        -0.002260      0.001046     -0.000389
      4.00138     -3.44647      0.02985         0.007151      0.003106      0.006692
      7.98675     -9.10872      0.02985        -0.000234     -0.002303      0.001040
      0.01601     -9.10872      0.02985         0.000395     -0.001374      0.000084
      4.00138     -7.87803      9.91327         0.001447      0.001303      0.001474
      7.98675    -13.54028      9.91327        -0.007888      0.003539      0.008819
      0.01601     -2.21578      9.91327         0.000535      0.001674      0.000905
      3.96936     -3.44647      4.94171        -0.008722     -0.011526      0.005006
      7.95473     -9.10872      4.94171         0.001039      0.001592     -0.000735
     11.94010    -14.77097      4.94171        -0.001395     -0.000983     -0.000185
 -----------------------------------------------------------------------------------
    total drift:                               -0.000016     -0.000120     -0.001865
```

## Frequencies at the wave vectors that the supercell holds, in THz

(0.333, 0.333, 0.000): 0.82 0.88 1.02 1.15 1.31 1.46 1.50 1.69 1.72 1.87 1.90 2.06 2.10 2.18 2.43 2.51 2.61 2.67 2.71 3.04 3.12 3.15 3.33 3.33 3.50 3.66 3.67 3.84 3.90 4.01 4.06 4.17 4.35 4.42 4.88 5.06 5.20 5.56 5.77 5.78 6.14 6.25 6.58 6.71 7.16 7.42 7.94 8.47 9.38 9.97 11.25 11.57 11.78 11.98 13.97 14.04 14.71 15.23 17.54 17.73 19.72 19.91 19.93 20.41 20.45 20.73 21.33 21.56 21.64 21.93 22.22 22.65 29.07 29.32 29.42 29.74 34.93 35.65 36.00 36.52 39.33 39.74 39.83 40.75

Further known sources of error: the electrons' incomplete convergence; the form of the fit or interpolation; the phonons' missing dipole–dipole term.
